# A search for the first reaction for F1-1: K2Na2Ca10Ag3HgCl28

Its self-consistent runs, the preliminary ones and those for corrections included. Energies and band edges depend on the cutoff and k-points, and different programs and functionals share no zero
| Program | Functional | Cutoff (eV) | Cell | Å³/atom | k-points | Energy (eV) | Pressure (GPa) | Largest force (eV/Å) |
| --- | --- | --- | --- | --- | --- | --- | --- | --- |
| VASP | r2scan+rvv10 (spin) | 500 | Ag1Cl1 | 21.444 | 10 | −25.80402 |  | 0.0000 |
| VASP | r2scan+rvv10 | 600 | Ag1Cl1 | 20.829 | 8 | −25.82017 | 0.029 | 0.0000 |
| VASP | r2scan+rvv10 | 600 | Ag1Cl1 | 20.829 | 29 | −25.83056 | 0.046 | 0.0000 |
| VASP | r2scan+rvv10 (spin) | 500 | Ca4Cl8 | 27.810 | 8 | −126.04360 |  | 0.0229 |
| VASP | r2scan+rvv10 | 600 | Ca4Cl8 | 27.161 | 6 | −126.08878 | 0.046 | 0.0058 |
| VASP | r2scan+rvv10 | 600 | Ca4Cl8 | 27.161 | 20 | −126.09356 | 0.093 | 0.0058 |
| VASP | r2scan+rvv10 (spin) | 500 | Hg2Cl2 | 28.271 | 12 | −111.72820 |  | 0.0287 |
| VASP | r2scan+rvv10 | 600 | Hg2Cl2 | 26.911 | 8 | −111.76092 | −0.021 | 0.0008 |
| VASP | r2scan+rvv10 | 600 | Hg2Cl2 | 26.911 | 27 | −111.76523 | 0.081 | 0.0091 |
| VASP | r2scan+rvv10 (spin) | 500 | Na1Cl1 | 21.943 | 10 | −13.30872 |  | 0.0000 |
| VASP | r2scan+rvv10 | 600 | Na1Cl1 | 21.407 | 8 | −13.31157 | 0.001 | 0.0000 |
| VASP | r2scan+rvv10 | 600 | Na1Cl1 | 21.407 | 22 | −13.31332 | 0.087 | 0.0000 |
| VASP | r2scan+rvv10 (spin) | 500 | K4Ca8Cl20 | 24.955 | 5 | −326.78875 |  | 0.0339 |
| VASP | r2scan+rvv10 | 600 | K4Ca8Cl20 | 24.210 | 4 | −326.92789 | 0.021 | 0.0173 |
| VASP | r2scan+rvv10 | 600 | K4Ca8Cl20 | 24.210 | 12 | −326.93379 | 0.091 | 0.0182 |
| VASP | r2scan+rvv10 (spin) | 500 | Ag2Cl2 | 21.457 | 22 | −51.61039 |  | 0.0165 |
| VASP | r2scan+rvv10 | 600 | Ag2Cl2 | 20.805 | 14 | −51.65873 | 0.026 | 0.0067 |
| VASP | r2scan+rvv10 | 600 | Ag2Cl2 | 20.805 | 74 | −51.66153 | 0.107 | 0.0050 |
| VASP | r2scan+rvv10 (spin) | 500 | Cl16Ca8 | 25.134 | 5 | −252.26196 |  | 0.0472 |
| VASP | r2scan+rvv10 | 600 | Cl16Ca8 | 24.484 | 5 | −252.37546 | 0.020 | 0.0044 |
| VASP | r2scan+rvv10 | 600 | Cl16Ca8 | 24.484 | 16 | −252.37615 | 0.073 | 0.0047 |
| VASP | r2scan+rvv10 (spin) | 500 | Ca2Cl4 | 28.445 | 10 | −62.99577 |  | 0.0089 |
| VASP | r2scan+rvv10 | 600 | Ca2Cl4 | 27.323 | 10 | −63.03186 | 0.008 | 0.0036 |
| VASP | r2scan+rvv10 | 600 | Ca2Cl4 | 27.323 | 35 | −63.03462 | 0.057 | 0.0029 |
| VASP | r2scan+rvv10 (spin) | 500 | Hg4Cl8 | 28.817 | 8 | −250.47770 |  | 0.0342 |
| VASP | r2scan+rvv10 | 600 | Hg4Cl8 | 26.480 | 6 | −250.61967 | 0.037 | 0.0074 |
| VASP | r2scan+rvv10 | 600 | Hg4Cl8 | 26.524 | 6 | −250.61997 | 0.018 | 0.0017 |
| VASP | r2scan+rvv10 | 600 | Hg4Cl8 | 26.524 | 22 | −250.64598 | 0.062 | 0.0121 |
| VASP | r2scan+rvv10 (spin) | 500 | Ca8Cl12O2 | 22.174 | 4 | −237.94402 |  | 0.0424 |
| VASP | r2scan+rvv10 | 600 | Ca8Cl12O2 | 21.657 | 4 | −238.03377 | 0.017 | 0.0040 |
| VASP | r2scan+rvv10 | 600 | Ca8Cl12O2 | 21.657 | 12 | −238.03436 | 0.076 | 0.0036 |
| VASP | r2scan+rvv10 (spin) | 500 | Na4Cl4O16 | 12.765 | 9 | −144.24233 |  | 0.0677 |
| VASP | r2scan+rvv10 | 600 | Na4Cl4O16 | 12.051 | 6 | −144.49061 | 0.071 | 0.0128 |
| VASP | r2scan+rvv10 | 600 | Na4Cl4O16 | 12.051 | 20 | −144.49225 | −0.021 | 0.0132 |
| VASP | r2scan+rvv10 (spin) | 500 | K4Cl4O16 | 15.101 | 8 | −166.15046 |  | 0.1008 |
| VASP | r2scan+rvv10 | 600 | K4Cl4O16 | 14.290 | 6 | −166.40709 | −0.026 | 0.0061 |
| VASP | r2scan+rvv10 | 600 | K4Cl4O16 | 14.290 | 20 | −166.40785 | −0.092 | 0.0067 |
| VASP | r2scan+rvv10 (spin) | 500 | Ca2Hg1Cl2O2 | 20.892 | 13 | −111.48593 |  | 0.0392 |
| VASP | r2scan+rvv10 | 600 | Ca2Hg1Cl2O2 | 20.306 | 9 | −111.52337 | 0.028 | 0.0155 |
| VASP | r2scan+rvv10 | 600 | Ca2Hg1Cl2O2 | 20.306 | 43 | −111.52414 | 0.066 | 0.0170 |
| VASP | r2scan+rvv10 (spin) | 500 | Ca2Ag4O8 | 12.667 | 6 | −160.83298 |  | 0.1012 |
| VASP | r2scan+rvv10 | 600 | Ca2Ag4O8 | 12.476 | 5 | −160.93595 | 0.005 | 0.0020 |
| VASP | r2scan+rvv10 | 600 | Ca2Ag4O8 | 12.476 | 21 | −160.93506 | −0.001 | 0.0021 |
| VASP | r2scan+rvv10 (spin) | 500 | Na3Ag1Cl4 | 21.967 | 8 | −65.69444 |  | 0.0060 |
| VASP | r2scan+rvv10 | 600 | Na3Ag1Cl4 | 21.201 | 5 | −65.72911 | 0.034 | 0.0009 |
| VASP | r2scan+rvv10 | 600 | Na3Ag1Cl4 | 21.201 | 20 | −65.74154 | 0.103 | 0.0002 |
| VASP | r2scan+rvv10 (spin) | 500 | K2Ca2Cl6 | 27.754 | 10 | −100.28597 |  | 0.0162 |
| VASP | r2scan+rvv10 | 600 | K2Ca2Cl6 | 26.812 | 6 | −100.33103 | 0.031 | 0.0025 |
| VASP | r2scan+rvv10 | 600 | K2Ca2Cl6 | 26.812 | 28 | −100.33261 | 0.082 | 0.0024 |
| VASP | r2scan+rvv10 (spin) | 500 | K1Hg5Cl11 | 28.504 | 6 | −331.78528 |  | 0.0583 |
| VASP | r2scan+rvv10 | 600 | K1Hg5Cl11 | 26.726 | 6 | −331.93546 | 0.022 | 0.0054 |
| VASP | r2scan+rvv10 | 600 | K1Hg5Cl11 | 26.726 | 16 | −331.93671 | 0.095 | 0.0065 |
